# The insertion of one atom for S1: Na5SbO

Its self-consistent runs, the preliminary ones and those for corrections included. Energies and band edges depend on the program, functional, cutoff and k-points. VASP's pressures are less well converged than its energies
| Program | Functional | Cutoff (eV) | Cell | Å³/atom | k-points | Energy (eV) | Pressure (GPa) | Largest force (eV/Å) |
| --- | --- | --- | --- | --- | --- | --- | --- | --- |
| VASP | r2scan+rvv10 | 600 | Na20Sb4O4H1 | 21.037 | 5 | −218.28861 | 0.134 | 0.7407 |
| VASP | r2scan+rvv10 (spin) | 600 | Na20Sb4O4H1 | 21.037 | 5 | −218.32152 | 0.186 | 0.6499 |
| VASP | r2scan+rvv10 (spin) | 600 | Na20Sb4O4H1 | 21.037 | 5 | −218.32152 | 0.188 | 0.6503 |
| VASP | r2scan+rvv10 | 600 | Na20Sb4O4H1 | 21.002 | 5 | −218.35001 | −0.007 | 0.0295 |
| VASP | r2scan+rvv10 | 600 | Na20Sb4O4H1 | 21.089 | 4 | −218.16619 | 0.093 | 0.2731 |
| VASP | r2scan+rvv10 (spin) | 600 | Na20Sb4O4H1 | 21.089 | 4 | −218.18567 | 0.132 | 0.2215 |
| VASP | r2scan+rvv10 (spin) | 600 | Na20Sb4O4H1 | 21.089 | 4 | −218.18567 | 0.131 | 0.2218 |
| VASP | r2scan+rvv10 | 600 | Na20Sb4O4H1 | 21.147 | 4 | −218.21021 | −0.013 | 0.0151 |
| VASP | r2scan+rvv10 | 600 | Na20Sb4O4H1 | 20.991 | 5 | −218.35050 | 0.016 | 0.0163 |
| VASP | r2scan+rvv10 | 600 | Na20Sb4O4H1 | 20.991 | 10 | −218.26368 | 0.153 | 0.1261 |
| VASP | r2scan+rvv10 | 600 | Na20Sb4O4 | 21.182 | 4 | −215.70938 | 0.000 | 0.0096 |
| VASP | r2scan+rvv10 | 600 | Na20Sb4O4 | 21.182 | 8 | −215.75811 | 0.069 | 0.0107 |
| VASP | r2scan+rvv10 | 600 | Na20Sb4O4H1 | 20.991 | 31 | −218.26548 | 0.181 | 0.0912 |
| VASP | r2scan+rvv10 | 600 | Na20Sb4O4 | 21.182 | 18 | −215.76478 | 0.074 | 0.0109 |
